# Vibrations at the zone centre, in DFT: Os5Pd3, polymorph S5

Os5Pd3 is treated as an alloy, with no charges.

Settings, polymorph S5 of Os5Pd3
Our DFT code, 500 eV, 0 K, no spin or spin–orbit coupling; structure and forces: r²SCAN+rVV10
occupations: Gaussian smearing of 0.1 eV; no gap in r²SCAN+rVV10 on the 15×15×1 k-mesh
within 0.02 Å the structure has the symmetry R3m, so a line or a tensor's entry that only Cm allows may be a remnant of the relaxation
error bars cover: k-mesh, cutoff, step and force noise; never the functional's error or temperature
not calculated: wave vectors other than Γ, anharmonicity

Optical modes at Γ, polymorph S5 of Os5Pd3: Cm, 16 atoms, 14.21 Å³/atom
modes: 45; imaginary: 0; noise floor of the force constants, for the lowest mode: 1 cm⁻¹
total energy at rest: -9740.7702 eV/atom, comparable only within one build of our DFT code
Raman active: 30A′ + 15A″; infrared active: 30A′ + 15A″; silent: none
mode  cm⁻¹         symmetry  kinetic energy; motion
1     23.6 ± 0.2   A′        Pd 77%, Os 23%
2     23.7         A″        Pd 77%, Os 23%
44    228.9        A′        Os 93%
45    233.1 ± 2.1  A′        Os 89%

The learned potential's modes at Γ less DFT's, paired in order, polymorph S5 of Os5Pd3
mean: +0.1 cm⁻¹; root mean square: 2.7; largest in size: 6.3
the potential's lowest: 25 cm⁻¹; its highest: 229

Wall time and hardware
Our DFT code, r²SCAN+rVV10, a relaxation of the cell and the atoms: 16 atoms (Cm at rest), 15×15×1 k-points, 500 eV, 7 s on one NVIDIA H100 GPU
Our DFT code, r²SCAN+rVV10, the forces and stress at rest: 16 atoms (Cm at rest), 15×15×1 k-points, 500 eV, 4 s on one NVIDIA H100 GPU
Our DFT code, r²SCAN+rVV10, the forces of a displaced cell: 16 atoms (Cm at rest), 15×15×1 k-points, 500 eV, 4 s (median of 64 runs) on one NVIDIA H100 GPU
Our DFT code, r²SCAN+rVV10, the forces of a frozen mode: 16 atoms (Cm at rest), 15×15×1 k-points, 500 eV, 4 s (median of 4 runs) on one NVIDIA H100 GPU
Our DFT code, r²SCAN+rVV10, the forces of a frozen mode: 16 atoms (Cm at rest), 22×22×2 k-points, 500 eV, 7 s (median of 4 runs) on one NVIDIA H100 GPU
Our DFT code, r²SCAN+rVV10, the forces of a frozen mode: 16 atoms (Cm at rest), 15×15×1 k-points, 650 eV, 5 s (median of 4 runs) on one NVIDIA H100 GPU
